# Phonons of Se in DFT: Zr5Se4Xe12N24Cl12

Calculated with VASP (r²SCAN+rVV10) and phonopy.

## The displacements

| Run | Atom | Displacement (Å) | Energy above the undisplaced cell (meV) | Restoring force over displacement (eV/Å²) | Electronic steps |
| --- | --- | --- | --- | --- | --- |
| 1 | Se 1 | 0.0000 0.0000 0.0200 | 1.59 | 7.952 | 8 |
| 2 | Se 1 | −0.0038 −0.0196 0.0000 | 0.75 | 3.796 | 8 |
| 3 | Se 1 | 0.0151 −0.0131 0.0000 | 1.16 | 6.027 | 8 |
| 4 | Se 1 | 0.0000 0.0000 −0.0200 | 1.59 | 7.953 | 8 |
| 5 | Se 1 | 0.0038 0.0196 0.0000 | 0.76 | 3.794 | 8 |
| 6 | Se 1 | −0.0151 0.0131 0.0000 | 1.28 | 6.169 | 8 |

## The run that the report quotes

```
DAV:   2    -0.594938501515E+03   -0.18928E-01   -0.16237E-01  3192   0.845E-01    0.778E-01
DAV:   3    -0.594939940223E+03   -0.14387E-02   -0.36395E-02  3240   0.490E-01    0.125E-01
DAV:   4    -0.594939412266E+03    0.52796E-03   -0.63823E-03  3104   0.172E-01    0.699E-02
DAV:   5    -0.594939491079E+03   -0.78814E-04   -0.49886E-04  3488   0.500E-02    0.176E-02
DAV:   6    -0.594939493337E+03   -0.22577E-05   -0.33817E-05  3160   0.129E-02    0.981E-03
DAV:   7    -0.594939485586E+03    0.77509E-05   -0.69583E-06  2856   0.624E-03    0.142E-03
DAV:   8    -0.594939486057E+03   -0.47092E-06   -0.80656E-07  1768   0.216E-03
   1 F= -.59493949E+03 E0= -.59493949E+03  d E =-.437619E-11
```

```
  FREE ENERGIE OF THE ION-ELECTRON SYSTEM (eV)
  ---------------------------------------------------
  free  energy   TOTEN  =      -594.93948606 eV

  energy  without entropy=     -594.93948606  energy(sigma->0) =     -594.93948606
 POSITION                                       TOTAL-FORCE (eV/Angst)
 -----------------------------------------------------------------------------------
     -1.17849    -11.22551      0.81743         0.007398     -0.029216      0.159052
      3.14221    -11.22551      0.83743         0.003073     -0.001594      0.001702
      7.46291    -11.22551      0.83743         0.003500      0.001045      0.000709
      5.30256    -14.96735      0.83743         0.003033      0.000796      0.001106
      0.98186     -7.48367      0.83743         0.002532     -0.000402      0.000685
      5.30256     -7.48367      0.83743         0.003342     -0.001315      0.001699
      3.14221     -3.74184      0.83743         0.003939     -0.000538      0.001096
     -1.17849    -11.22551      5.86198         0.003110     -0.001072      0.007824
      3.14221    -11.22551      5.86198         0.003296     -0.000316     -0.000232
      7.46291    -11.22551      5.86198         0.003741     -0.001494     -0.000453
      5.30256    -14.96735      5.86198         0.002971     -0.001531     -0.000187
      0.98186     -7.48367      5.86198         0.002768     -0.000738     -0.000444
      5.30256     -7.48367      5.86198         0.003222     -0.001547     -0.000220
      3.14221     -3.74184      5.86198         0.003312     -0.000672     -0.000203
      5.99012    -17.85887      4.18713         0.006214     -0.010798     -0.026821
      1.66942    -10.37520      4.18713        -0.001570      0.002746     -0.000798
      5.99012    -10.37520      4.18713         0.001364      0.004835     -0.000988
      3.82977    -14.11703      4.18713        -0.001047      0.003435     -0.000278
     -0.49093     -6.63336      4.18713        -0.000864      0.000237     -0.000819
      3.82977     -6.63336      4.18713        -0.001483      0.003098     -0.000026
      1.66942     -2.89152      4.18713        -0.002023      0.003991     -0.000774
      5.99012    -17.85887      9.21169        -0.039634      0.033971     -0.049852
      1.66942    -10.37520      9.21169         0.003158      0.004782     -0.003751
      5.99012    -10.37520      9.21169        -0.000035      0.003377      0.000216
      3.82977    -14.11703      9.21169        -0.001019      0.002998     -0.000270
     -0.49093     -6.63336      9.21169        -0.000977      0.003119      0.000546
      3.82977     -6.63336      9.21169        -0.002542      0.003826     -0.000359
      1.66942     -2.89152      9.21169        -0.000161      0.000353     -0.004000
     -0.49093     -8.33399      2.51228        -0.003041     -0.004855     -0.003680
      3.82977     -8.33399      2.51228        -0.001285     -0.002016     -0.000235
      8.15048     -8.33399      2.51228         0.032450      0.025643     -0.045586
      5.99012    -12.07582      2.51228        -0.002765     -0.002626     -0.000307
      1.66942     -4.59215      2.51228        -0.001968     -0.002182      0.000212
      3.82977    -15.81766      2.51228        -0.002217     -0.002267      0.000546
      1.66942    -12.07582      2.51228        -0.006146     -0.001162     -0.003919
     -0.49093     -8.33399      7.53684        -0.001211     -0.001527     -0.000774
      3.82977     -8.33399      7.53684        -0.002168     -0.002673     -0.000294
      8.15048     -8.33399      7.53684        -0.009908     -0.016595     -0.027374
      5.99012    -12.07582      7.53684        -0.002202     -0.002270     -0.000034
      1.66942     -4.59215      7.53684        -0.002402     -0.004636     -0.001042
      3.82977    -15.81766      7.53684        -0.004430     -0.000750     -0.000896
      1.66942    -12.07582      7.53684        -0.001326     -0.003458     -0.000777
 -----------------------------------------------------------------------------------
    total drift:                               -0.000033     -0.000020     -0.000040
```

## Frequencies at the wave vectors that the supercell holds, in THz

(−0.429, 0.286, 0.000): 0.94 1.48 1.62 2.42 4.00 4.14 6.44 6.57 7.49

(−0.286, −0.143, 0.500): 1.18 1.79 2.16 2.65 3.78 3.89 5.78 6.85 7.13

(0.000, 0.000, 0.500): 1.93 1.93 1.95 2.71 3.91 3.91 5.89 6.97 6.97

Further known sources of error: the form of the fit or interpolation.
